# A comparison of methods: Rb3Li2Tl2Ag2Sb9O27 (part 2 of 2)

The nominal charges in Rb3Li2Tl2Ag2Sb9O27 are Rb +1, Li +1, Tl +1, Ag +1, Sb +5 and O -2.

VASP's OUTCAR for LiSbO3, relaxed in r2SCAN+D3(BJ)
  FREE ENERGIE OF THE ION-ELECTRON SYSTEM (eV)
  ---------------------------------------------------
  free  energy   TOTEN  =      -230.89143716 eV
  energy  without entropy=     -230.89143716  energy(sigma->0) =     -230.89143716
 Edisp (eV)   -2.20857
  in kB      -3.18624    -3.06221    -3.16940     0.00000     0.00000     0.00000
  external pressure =       -3.14 kB  Pullay stress =        0.00 kB
 VOLUME and BASIS-vectors are now :
 -----------------------------------------------------------------------------
  energy-cutoff  :      600.00
  volume of cell :      213.92
      direct lattice vectors                 reciprocal lattice vectors
     0.000000000 -4.851970507  0.000000000    -0.000000000 -0.206101830 -0.000000000
    -5.184481388  0.000000000  0.000000000    -0.192883323 -0.000000000 -0.000000000
     0.000000000  0.000000000 -8.504041105    -0.000000000 -0.000000000 -0.117591153
  length of vectors
     4.851970507  5.184481388  8.504041105     0.206101830  0.192883323  0.117591153

VASP's OUTCAR for LiSbO3, relaxed in r2SCAN+D4
  FREE ENERGIE OF THE ION-ELECTRON SYSTEM (eV)
  ---------------------------------------------------
  free  energy   TOTEN  =      -230.32721326 eV
  energy  without entropy=     -230.32721326  energy(sigma->0) =     -230.32721326
  Edisp (eV):   -1.63529
  in kB      -2.65955    -2.38896    -2.40100     0.00000     0.00000     0.00000
  external pressure =       -2.48 kB  Pullay stress =        0.00 kB
 VOLUME and BASIS-vectors are now :
 -----------------------------------------------------------------------------
  energy-cutoff  :      600.00
  volume of cell :      214.87
      direct lattice vectors                 reciprocal lattice vectors
     0.000000000 -4.864270179  0.000000000    -0.000000000 -0.205580686 -0.000000000
    -5.189028504  0.000000000  0.000000000    -0.192714301 -0.000000000 -0.000000000
     0.000000000  0.000000000 -8.512948888    -0.000000000 -0.000000000 -0.117468108
  length of vectors
     4.864270179  5.189028504  8.512948888     0.205580686  0.192714301  0.117468108

VASP's OUTCAR for LiSbO3, relaxed in r2SCAN+rVV10
  FREE ENERGIE OF THE ION-ELECTRON SYSTEM (eV)
  ---------------------------------------------------
  free  energy   TOTEN  =      -224.71940540 eV
  energy  without entropy=     -224.71940540  energy(sigma->0) =     -224.71940540
  in kB      -2.72925    -2.88369    -3.54528    -0.00000     0.00000     0.00000
  external pressure =       -3.05 kB  Pullay stress =        0.00 kB
 VOLUME and BASIS-vectors are now :
 -----------------------------------------------------------------------------
  energy-cutoff  :      600.00
  volume of cell :      214.71
      direct lattice vectors                 reciprocal lattice vectors
     0.000000000 -4.858092126  0.000000000    -0.000000000 -0.205842124 -0.000000000
    -5.190923065  0.000000000  0.000000000    -0.192643965 -0.000000000 -0.000000000
     0.000000000  0.000000000 -8.514066811    -0.000000000 -0.000000000 -0.117452684
  length of vectors
     4.858092126  5.190923065  8.514066811     0.205842124  0.192643965  0.117452684

VASP's OUTCAR for Rb2Sb4O11, relaxed in r2SCAN+D3(BJ)
  FREE ENERGIE OF THE ION-ELECTRON SYSTEM (eV)
  ---------------------------------------------------
  free  energy   TOTEN  =      -462.93488350 eV
  energy  without entropy=     -462.93488350  energy(sigma->0) =     -462.93488350
 Edisp (eV)   -3.17440
  in kB      -2.00355    -1.93797    -2.11522     0.00000     0.00000     0.13188
  external pressure =       -2.02 kB  Pullay stress =        0.00 kB
 VOLUME and BASIS-vectors are now :
 -----------------------------------------------------------------------------
  energy-cutoff  :      600.00
  volume of cell :      533.32
      direct lattice vectors                 reciprocal lattice vectors
     0.638087102  0.000000000 -7.198455860     0.000085592  0.000000000 -0.138911095
     0.000000000 -7.589536534 -0.000000000    -0.051220046 -0.131760351 -0.004540259
    -9.761269789  3.794768267 -0.006014570    -0.102440093  0.000000000 -0.009080517
  length of vectors
     7.226681252  7.589536534 10.472950409     0.138911121  0.141438670  0.102841764

VASP's OUTCAR for Rb2Sb4O11, relaxed in r2SCAN+D4
  FREE ENERGIE OF THE ION-ELECTRON SYSTEM (eV)
  ---------------------------------------------------
  free  energy   TOTEN  =      -462.33086796 eV
  energy  without entropy=     -462.33086796  energy(sigma->0) =     -462.33086796
  Edisp (eV):   -2.56247
  in kB      -1.84301    -1.80176    -1.99335    -0.00000     0.00000     0.09761
  external pressure =       -1.88 kB  Pullay stress =        0.00 kB
 VOLUME and BASIS-vectors are now :
 -----------------------------------------------------------------------------
  energy-cutoff  :      600.00
  volume of cell :      534.83
      direct lattice vectors                 reciprocal lattice vectors
     0.643565889  0.000000000 -7.203940806    -0.000004059  0.000000000 -0.138813274
     0.000000000 -7.595779236 -0.000000000    -0.051156132 -0.131652062 -0.004570046
    -9.774024824  3.797889618  0.000285807    -0.102312264  0.000000000 -0.009140092
  length of vectors
     7.232630240  7.595779236 10.485968096     0.138813275  0.141315607  0.102719719

VASP's OUTCAR for Rb2Sb4O11, relaxed in r2SCAN+rVV10
  FREE ENERGIE OF THE ION-ELECTRON SYSTEM (eV)
  ---------------------------------------------------
  free  energy   TOTEN  =      -451.42051855 eV
  energy  without entropy=     -451.42051855  energy(sigma->0) =     -451.42051855
  in kB      -2.06828    -2.31619    -2.14139     0.00000     0.00000    -0.10466
  external pressure =       -2.18 kB  Pullay stress =        0.00 kB
 VOLUME and BASIS-vectors are now :
 -----------------------------------------------------------------------------
  energy-cutoff  :      600.00
  volume of cell :      533.44
      direct lattice vectors                 reciprocal lattice vectors
     0.640137328  0.000000000 -7.195000961    -0.000058260 -0.000000000 -0.138990571
     0.000000000 -7.588124178  0.000000000    -0.051174008 -0.131784875 -0.004552938
    -9.770949516  3.794062089  0.004095635    -0.102348016 -0.000000000 -0.009105876
  length of vectors
     7.223421255  7.588124178 10.481716384     0.138990584  0.141445261  0.102752291

VASP's OUTCAR for TlSbO3, relaxed in r2SCAN+D3(BJ)
  FREE ENERGIE OF THE ION-ELECTRON SYSTEM (eV)
  ---------------------------------------------------
  free  energy   TOTEN  =      -208.59587578 eV
  energy  without entropy=     -208.59587578  energy(sigma->0) =     -208.59587578
 Edisp (eV)   -0.95212
  in kB      -2.26809    -2.26809    -2.29254    -0.00002    -0.00000    -0.00000
  external pressure =       -2.28 kB  Pullay stress =        0.00 kB
 VOLUME and BASIS-vectors are now :
 -----------------------------------------------------------------------------
  energy-cutoff  :      600.00
  volume of cell :      174.51
      direct lattice vectors                 reciprocal lattice vectors
    -5.330807673 -0.000000000 -0.000000000    -0.187588835 -0.108304464  0.094015440
     2.665403837 -4.616614868 -0.000000000     0.000000000 -0.216608929  0.047007720
     2.665403837  1.538871623  7.091033868    -0.000000000 -0.000000000  0.141023159
  length of vectors
     5.330807673  5.330807673  7.730152961     0.236132020  0.221650973  0.141023159

VASP's OUTCAR for TlSbO3, relaxed in r2SCAN+D4
  FREE ENERGIE OF THE ION-ELECTRON SYSTEM (eV)
  ---------------------------------------------------
  free  energy   TOTEN  =      -208.58152480 eV
  energy  without entropy=     -208.58152480  energy(sigma->0) =     -208.58152480
  Edisp (eV):   -0.92022
  in kB      -0.66878    -0.66878    -0.45447    -0.00001    -0.00000    -0.00000
  external pressure =       -0.60 kB  Pullay stress =        0.00 kB
 VOLUME and BASIS-vectors are now :
 -----------------------------------------------------------------------------
  energy-cutoff  :      600.00
  volume of cell :      180.94
      direct lattice vectors                 reciprocal lattice vectors
    -5.334668201 -0.000000000 -0.000000000    -0.187453083 -0.108226088  0.090808006
     2.667334100 -4.619958182 -0.000000000     0.000000000 -0.216452176  0.045404003
     2.667334100  1.539986061  7.341496618    -0.000000000 -0.000000000  0.136212009
  length of vectors
     5.334668201  5.334668201  7.961394405     0.234728861  0.221162989  0.136212009

VASP's OUTCAR for TlSbO3, relaxed in r2SCAN+rVV10
  FREE ENERGIE OF THE ION-ELECTRON SYSTEM (eV)
  ---------------------------------------------------
  free  energy   TOTEN  =      -204.64896741 eV
  energy  without entropy=     -204.64896741  energy(sigma->0) =     -204.64896741
  in kB      -0.78377    -0.78377    -0.96808    -0.00002    -0.00000    -0.00000
  external pressure =       -0.85 kB  Pullay stress =        0.00 kB
 VOLUME and BASIS-vectors are now :
 -----------------------------------------------------------------------------
  energy-cutoff  :      600.00
  volume of cell :      173.39
      direct lattice vectors                 reciprocal lattice vectors
     2.664801156  4.615570994  0.000000000     0.187631261  0.108328959  0.047289464
    -2.664801156  4.615570994  0.000000000    -0.187631261  0.108328959  0.047289464
     0.000000000 -3.077047329  7.048786419    -0.000000000 -0.000000000  0.141868393
  length of vectors
     5.329602311  5.329602311  7.691138423     0.221758758  0.221758758  0.141868393

VASP's OUTCAR for Ag, relaxed in r2SCAN+D3(BJ)
  FREE ENERGIE OF THE ION-ELECTRON SYSTEM (eV)
  ---------------------------------------------------
  free  energy   TOTEN  =       -19.54610202 eV
  energy  without entropy=      -19.54454098  energy(sigma->0) =      -19.54532150
 Edisp (eV)   -0.28274
  in kB      -8.78462    -8.78462    -8.78462    -0.00000     0.00000    -0.00000
  external pressure =       -8.78 kB  Pullay stress =        0.00 kB
 VOLUME and BASIS-vectors are now :
 -----------------------------------------------------------------------------
  energy-cutoff  :      600.00
  volume of cell :       16.85
      direct lattice vectors                 reciprocal lattice vectors
     0.000000000  2.034704187  2.034704187    -0.245735967  0.245735967  0.245735967
     2.034704187 -0.000000000  2.034704187     0.245735967 -0.245735967  0.245735967
     2.034704187  2.034704187 -0.000000000     0.245735967  0.245735967 -0.245735967
  length of vectors
     2.877506256  2.877506256  2.877506256     0.425627179  0.425627179  0.425627179

VASP's OUTCAR for Ag, relaxed in r2SCAN+D4
  FREE ENERGIE OF THE ION-ELECTRON SYSTEM (eV)
  ---------------------------------------------------
  free  energy   TOTEN  =       -19.46258948 eV
  energy  without entropy=      -19.46094639  energy(sigma->0) =      -19.46176793
  Edisp (eV):   -0.19684
  in kB      -8.57983    -8.57983    -8.57983     0.00000    -0.00000     0.00000
  external pressure =       -8.58 kB  Pullay stress =        0.00 kB
 VOLUME and BASIS-vectors are now :
 -----------------------------------------------------------------------------
  energy-cutoff  :      600.00
  volume of cell :       17.01
      direct lattice vectors                 reciprocal lattice vectors
     0.000000000  2.041269701  2.041269701    -0.244945584  0.244945584  0.244945584
     2.041269701 -0.000000000  2.041269701     0.244945584 -0.244945584  0.244945584
     2.041269701  2.041269701 -0.000000000     0.244945584  0.244945584 -0.244945584
  length of vectors
     2.886791296  2.886791296  2.886791296     0.424258197  0.424258197  0.424258197

VASP's OUTCAR for Ag, relaxed in r2SCAN+rVV10
  FREE ENERGIE OF THE ION-ELECTRON SYSTEM (eV)
  ---------------------------------------------------
  free  energy   TOTEN  =       -18.76404647 eV
  energy  without entropy=      -18.76248359  energy(sigma->0) =      -18.76326503
  in kB      -8.49208    -8.49208    -8.49208     0.00000    -0.00000     0.00000
  external pressure =       -8.49 kB  Pullay stress =        0.00 kB
 VOLUME and BASIS-vectors are now :
 -----------------------------------------------------------------------------
  energy-cutoff  :      600.00
  volume of cell :       16.93
      direct lattice vectors                 reciprocal lattice vectors
     0.000000000  2.038219296  2.038219296    -0.245312171  0.245312171  0.245312171
     2.038219296  0.000000000  2.038219296     0.245312171 -0.245312171  0.245312171
     2.038219296  2.038219296 -0.000000000     0.245312171  0.245312171 -0.245312171
  length of vectors
     2.882477371  2.882477371  2.882477371     0.424893144  0.424893144  0.424893144

VASP's OUTCAR for RbSbO3, relaxed in r2SCAN+D3(BJ)
  FREE ENERGIE OF THE ION-ELECTRON SYSTEM (eV)
  ---------------------------------------------------
  free  energy   TOTEN  =      -138.23048923 eV
  energy  without entropy=     -138.23048923  energy(sigma->0) =     -138.23048923
 Edisp (eV)   -0.97105
  in kB      -1.71380    -1.71380    -1.63980    -0.00001    -0.00000    -0.00000
  external pressure =       -1.69 kB  Pullay stress =        0.00 kB
 VOLUME and BASIS-vectors are now :
 -----------------------------------------------------------------------------
  energy-cutoff  :      600.00
  volume of cell :      164.05
      direct lattice vectors                 reciprocal lattice vectors
    -5.427591807  0.000000000 -0.000000000    -0.184243774 -0.106373193  0.103675123
     2.713795903 -4.700432386 -0.000000000    -0.000000000 -0.212746385  0.051837562
     2.713795903  1.566810795  6.430343620    -0.000000000 -0.000000000  0.155512685
  length of vectors
     5.427591807  5.427591807  7.153244253     0.236663380  0.218970677  0.155512685

VASP's OUTCAR for RbSbO3, relaxed in r2SCAN+D4
  FREE ENERGIE OF THE ION-ELECTRON SYSTEM (eV)
  ---------------------------------------------------
  free  energy   TOTEN  =      -137.94745752 eV
  energy  without entropy=     -137.94745752  energy(sigma->0) =     -137.94745752
  Edisp (eV):   -0.68375
  in kB      -1.87174    -1.87174    -1.86078     0.00001    -0.00000    -0.00000
  external pressure =       -1.87 kB  Pullay stress =        0.00 kB
 VOLUME and BASIS-vectors are now :
 -----------------------------------------------------------------------------
  energy-cutoff  :      600.00
  volume of cell :      164.92
      direct lattice vectors                 reciprocal lattice vectors
    -5.432600088  0.000000000 -0.000000000    -0.184073921 -0.106275128  0.103321239
     2.716300044 -4.704769685 -0.000000000    -0.000000000 -0.212550256  0.051660619
     2.716300044  1.568256562  6.452368122    -0.000000000 -0.000000000  0.154981858
  length of vectors
     5.432600088  5.432600088  7.174313134     0.236332159  0.218738270  0.154981858

VASP's OUTCAR for RbSbO3, relaxed in r2SCAN+rVV10
  FREE ENERGIE OF THE ION-ELECTRON SYSTEM (eV)
  ---------------------------------------------------
  free  energy   TOTEN  =      -134.85620932 eV
  energy  without entropy=     -134.85620932  energy(sigma->0) =     -134.85620932
  in kB      -1.98353    -1.98353    -1.89984     0.00001    -0.00000    -0.00000
  external pressure =       -1.96 kB  Pullay stress =        0.00 kB
 VOLUME and BASIS-vectors are now :
 -----------------------------------------------------------------------------
  energy-cutoff  :      600.00
  volume of cell :      163.96
      direct lattice vectors                 reciprocal lattice vectors
    -5.428785010  0.000000000 -0.000000000    -0.184203279 -0.106349813  0.103779836
     2.714392505 -4.701465730 -0.000000000    -0.000000000 -0.212699625  0.051889918
     2.714392505  1.567155243  6.423855469    -0.000000000 -0.000000000  0.155669754
  length of vectors
     5.428785010  5.428785010  7.147714412     0.236667245  0.218937649  0.155669754

VASP's OUTCAR for TlSbO4, relaxed in r2SCAN+D3(BJ)
  FREE ENERGIE OF THE ION-ELECTRON SYSTEM (eV)
  ---------------------------------------------------
  free  energy   TOTEN  =      -443.85967961 eV
  energy  without entropy=     -443.85967961  energy(sigma->0) =     -443.85967961
 Edisp (eV)   -2.61749
  in kB      -2.75260    -2.69665    -2.58745     0.00000     0.00000    -0.12600
  external pressure =       -2.68 kB  Pullay stress =        0.00 kB
 VOLUME and BASIS-vectors are now :
 -----------------------------------------------------------------------------
  energy-cutoff  :      600.00
  volume of cell :      300.99
      direct lattice vectors                 reciprocal lattice vectors
     0.000000000  5.317053022  0.000000000     0.000000000  0.188074107  0.000000000
    -1.405026569  0.000000000  7.358076865     0.000062114  0.000000000  0.135916937
     7.694025806  0.000000000 -0.003516194     0.129982313  0.000000000  0.024820154
  length of vectors
     5.317053022  7.491020946  7.694026609     0.188074107  0.135916952  0.132330805

VASP's OUTCAR for TlSbO4, relaxed in r2SCAN+D4
  FREE ENERGIE OF THE ION-ELECTRON SYSTEM (eV)
  ---------------------------------------------------
  free  energy   TOTEN  =      -443.76320998 eV
  energy  without entropy=     -443.76320998  energy(sigma->0) =     -443.76320998
  Edisp (eV):   -2.52138
  in kB      -1.84682    -1.84550    -1.75795     0.00000     0.00000    -0.13285
  external pressure =       -1.82 kB  Pullay stress =        0.00 kB
 VOLUME and BASIS-vectors are now :
 -----------------------------------------------------------------------------
  energy-cutoff  :      600.00
  volume of cell :      300.96
      direct lattice vectors                 reciprocal lattice vectors
     0.000000000  5.317138664  0.000000000     0.000000000  0.188071078  0.000000000
    -1.405747955  0.000000000  7.358236252     0.000078395 -0.000000000  0.135917110
     7.693146721 -0.000000000 -0.004437292     0.130000147 -0.000000000  0.024835767
  length of vectors
     5.317138664  7.491312839  7.693148000     0.188071078  0.135917132  0.132351250

VASP's OUTCAR for TlSbO4, relaxed in r2SCAN+rVV10
  FREE ENERGIE OF THE ION-ELECTRON SYSTEM (eV)
  ---------------------------------------------------
  free  energy   TOTEN  =      -435.27833238 eV
  energy  without entropy=     -435.27833238  energy(sigma->0) =     -435.27833238
  in kB      -1.86118    -1.67948    -1.72455     0.00000     0.00000    -0.00005
  external pressure =       -1.76 kB  Pullay stress =        0.00 kB
 VOLUME and BASIS-vectors are now :
 -----------------------------------------------------------------------------
  energy-cutoff  :      600.00
  volume of cell :      300.50
      direct lattice vectors                 reciprocal lattice vectors
    -0.000000000  5.315822836  0.000000000    -0.000000000  0.188117631  0.000000000
    -1.402074249 -0.000000000  7.354922734    -0.000036610 -0.000000000  0.135956380
     7.685416254  0.000000000  0.002069514     0.130109891  0.000000000  0.024802943
  length of vectors
     5.315822836  7.487369407  7.685416532     0.188117631  0.135956385  0.132452896

VASP's OUTCAR for Tl2O3, relaxed in r2SCAN+D3(BJ)
  FREE ENERGIE OF THE ION-ELECTRON SYSTEM (eV)
  ---------------------------------------------------
  free  energy   TOTEN  =     -1029.00580989 eV
  energy  without entropy=    -1029.00155295  energy(sigma->0) =    -1029.00368142
 Edisp (eV)   -3.97242
  in kB      -2.13887    -2.13887    -2.13887    -0.00000    -0.00000     0.00000
  external pressure =       -2.14 kB  Pullay stress =        0.00 kB
 VOLUME and BASIS-vectors are now :
 -----------------------------------------------------------------------------
  energy-cutoff  :      600.00
  volume of cell :      592.86
      direct lattice vectors                 reciprocal lattice vectors
    -5.292123890  5.292123890  5.292123890    -0.000000000  0.094480025  0.094480025
     5.292123890 -5.292123890  5.292123890     0.094480025 -0.000000000  0.094480025
     5.292123890  5.292123890 -5.292123890     0.094480025  0.094480025 -0.000000000
  length of vectors
     9.166227457  9.166227457  9.166227457     0.133614933  0.133614933  0.133614933

VASP's OUTCAR for Tl2O3, relaxed in r2SCAN+D4
  FREE ENERGIE OF THE ION-ELECTRON SYSTEM (eV)
  ---------------------------------------------------
  free  energy   TOTEN  =     -1028.80873734 eV
  energy  without entropy=    -1028.80439826  energy(sigma->0) =    -1028.80656780
  Edisp (eV):   -3.77252
  in kB      -2.20480    -2.20480    -2.20480    -0.00000    -0.00000    -0.00000
  external pressure =       -2.20 kB  Pullay stress =        0.00 kB
 VOLUME and BASIS-vectors are now :
 -----------------------------------------------------------------------------
  energy-cutoff  :      600.00
  volume of cell :      593.35
      direct lattice vectors                 reciprocal lattice vectors
    -5.293576367  5.293576367  5.293576367    -0.000000000  0.094454102  0.094454102
     5.293576367 -5.293576367  5.293576367     0.094454102 -0.000000000  0.094454102
     5.293576367  5.293576367 -5.293576367     0.094454102  0.094454102 -0.000000000
  length of vectors
     9.168743221  9.168743221  9.168743221     0.133578272  0.133578272  0.133578272

VASP's OUTCAR for Tl2O3, relaxed in r2SCAN+rVV10
  FREE ENERGIE OF THE ION-ELECTRON SYSTEM (eV)
  ---------------------------------------------------
  free  energy   TOTEN  =     -1013.44677106 eV
  energy  without entropy=    -1013.44208378  energy(sigma->0) =    -1013.44442742
  in kB      -0.60873    -0.60873    -0.60873    -0.00000    -0.00000     0.00000
  external pressure =       -0.61 kB  Pullay stress =        0.00 kB
 VOLUME and BASIS-vectors are now :
 -----------------------------------------------------------------------------
  energy-cutoff  :      600.00
  volume of cell :      591.03
      direct lattice vectors                 reciprocal lattice vectors
    -5.286692402  5.286692402  5.286692402    -0.000000000  0.094577093  0.094577093
     5.286692402 -5.286692402  5.286692402     0.094577093 -0.000000000  0.094577093
     5.286692402  5.286692402 -5.286692402     0.094577093  0.094577093 -0.000000000
  length of vectors
     9.156819845  9.156819845  9.156819845     0.133752208  0.133752208  0.133752208

VASP's OUTCAR for Rb3Sb5O14, relaxed in r2SCAN+D3(BJ)
  FREE ENERGIE OF THE ION-ELECTRON SYSTEM (eV)
  ---------------------------------------------------
  free  energy   TOTEN  =     -1202.74998849 eV
  energy  without entropy=    -1202.74998849  energy(sigma->0) =    -1202.74998849
 Edisp (eV)   -8.86225
  in kB      -2.37437    -2.33640    -2.15871    -0.00000     0.00000     0.00000
  external pressure =       -2.29 kB  Pullay stress =        0.00 kB
 VOLUME and BASIS-vectors are now :
 -----------------------------------------------------------------------------
  energy-cutoff  :      600.00
  volume of cell :     1300.59
      direct lattice vectors                 reciprocal lattice vectors
    -7.201388110  0.000000000  0.000000000    -0.138862117 -0.000000000 -0.000000000
     0.000000000  0.000000000 -7.367503496    -0.000000000 -0.000000000 -0.135731188
     0.000000000-24.513475594  0.000000000    -0.000000000 -0.040793889 -0.000000000
  length of vectors
     7.201388110  7.367503496 24.513475594     0.138862117  0.135731188  0.040793889

VASP's OUTCAR for Rb3Sb5O14, relaxed in r2SCAN+D4
  FREE ENERGIE OF THE ION-ELECTRON SYSTEM (eV)
  ---------------------------------------------------
  free  energy   TOTEN  =     -1200.79304120 eV
  energy  without entropy=    -1200.79304120  energy(sigma->0) =    -1200.79304120
  Edisp (eV):   -6.87545
  in kB      -1.40740    -1.33888    -1.32071     0.00000     0.00000     0.00000
  external pressure =       -1.36 kB  Pullay stress =        0.00 kB
 VOLUME and BASIS-vectors are now :
 -----------------------------------------------------------------------------
  energy-cutoff  :      600.00
  volume of cell :     1305.43
      direct lattice vectors                 reciprocal lattice vectors
    -7.209429902  0.000000000  0.000000000    -0.138707223 -0.000000000 -0.000000000
     0.000000000  0.000000000 -7.376319496    -0.000000000 -0.000000000 -0.135568965
     0.000000000-24.547826052  0.000000000    -0.000000000 -0.040736805 -0.000000000
  length of vectors
     7.209429902  7.376319496 24.547826052     0.138707223  0.135568965  0.040736805

VASP's OUTCAR for Rb3Sb5O14, relaxed in r2SCAN+rVV10
  FREE ENERGIE OF THE ION-ELECTRON SYSTEM (eV)
  ---------------------------------------------------
  free  energy   TOTEN  =     -1173.12838321 eV
  energy  without entropy=    -1173.12838321  energy(sigma->0) =    -1173.12838321
  in kB      -1.87799    -1.66927    -2.37020    -0.00000     0.00000     0.00000
  external pressure =       -1.97 kB  Pullay stress =        0.00 kB
 VOLUME and BASIS-vectors are now :
 -----------------------------------------------------------------------------
  energy-cutoff  :      600.00
  volume of cell :     1301.73
      direct lattice vectors                 reciprocal lattice vectors
    -7.203914983  0.000000000  0.000000000    -0.138813409 -0.000000000 -0.000000000
     0.000000000  0.000000000 -7.366174910    -0.000000000 -0.000000000 -0.135755669
     0.000000000-24.530709998  0.000000000    -0.000000000 -0.040765229 -0.000000000
  length of vectors
     7.203914983  7.366174910 24.530709998     0.138813409  0.135755669  0.040765229

VASP's OUTCAR for Tl3SbO7, relaxed in r2SCAN+D3(BJ)
  FREE ENERGIE OF THE ION-ELECTRON SYSTEM (eV)
  ---------------------------------------------------
  free  energy   TOTEN  =      -958.45720518 eV
  energy  without entropy=     -958.45360547  energy(sigma->0) =     -958.45540532
 Edisp (eV)   -4.71150
  in kB      -3.35831    -3.64909    -3.26399     0.00000     0.00000     0.20876
  external pressure =       -3.42 kB  Pullay stress =        0.00 kB
 VOLUME and BASIS-vectors are now :
 -----------------------------------------------------------------------------
  energy-cutoff  :      600.00
  volume of cell :      581.66
      direct lattice vectors                 reciprocal lattice vectors
     6.437735865  0.000000000 -0.000843342     0.155330687  0.000000000 -0.026161255
     0.000000000  7.508933001  0.000000000    -0.000000000  0.133174713  0.000000000
     2.026524006  0.000000000 12.032349823     0.000010887 -0.000000000  0.083107452
  length of vectors
     6.437735921  7.508933001 12.201813055     0.157518360  0.133174713  0.083107453

VASP's OUTCAR for Tl3SbO7, relaxed in r2SCAN+D4
  FREE ENERGIE OF THE ION-ELECTRON SYSTEM (eV)
  ---------------------------------------------------
  free  energy   TOTEN  =      -958.25099599 eV
  energy  without entropy=     -958.24739265  energy(sigma->0) =     -958.24919432
  Edisp (eV):   -4.50112
  in kB      -3.26134    -3.59590    -3.23349     0.00000     0.00000     0.18993
  external pressure =       -3.36 kB  Pullay stress =        0.00 kB
 VOLUME and BASIS-vectors are now :
 -----------------------------------------------------------------------------
  energy-cutoff  :      600.00
  volume of cell :      582.29
      direct lattice vectors                 reciprocal lattice vectors
     6.440681927  0.000000000 -0.000711454     0.155260173  0.000000000 -0.026157004
     0.000000000  7.511423860  0.000000000    -0.000000000  0.133130551  0.000000000
     2.027698762  0.000000000 12.035814931     0.000009178 -0.000000000  0.083083812
  length of vectors
     6.440681966  7.511423860 12.205425160     0.157448119  0.133130551  0.083083813

VASP's OUTCAR for Tl3SbO7, relaxed in r2SCAN+rVV10
  FREE ENERGIE OF THE ION-ELECTRON SYSTEM (eV)
  ---------------------------------------------------
  free  energy   TOTEN  =      -942.18372132 eV
  energy  without entropy=     -942.18010400  energy(sigma->0) =     -942.18191266
  in kB      -3.14491    -2.87198    -3.10161     0.00000     0.00000     0.14374
  external pressure =       -3.04 kB  Pullay stress =        0.00 kB
 VOLUME and BASIS-vectors are now :
 -----------------------------------------------------------------------------
  energy-cutoff  :      600.00
  volume of cell :      580.94
      direct lattice vectors                 reciprocal lattice vectors
     6.431993783  0.000000000  0.008745259     0.155508109  0.000000000 -0.025978781
     0.000000000  7.508800907  0.000000000     0.000000000  0.133177056  0.000000000
     2.009937888  0.000000000 12.031420407    -0.000113034  0.000000000  0.083134589
  length of vectors
     6.431999728  7.508800907 12.198152619     0.157663151  0.133177056  0.083134666

VASP's OUTCAR for O2 gas, relaxed in r2SCAN+D3(BJ)
  FREE ENERGIE OF THE ION-ELECTRON SYSTEM (eV)
  ---------------------------------------------------
  free  energy   TOTEN  =       -12.04109698 eV
  energy  without entropy=      -12.04109698  energy(sigma->0) =      -12.04109698
 Edisp (eV)   -0.00177
  in kB      -0.03931    -0.03340    -0.06119    -0.00003    -0.00231     0.00131
  external pressure =       -0.04 kB  Pullay stress =        0.00 kB
 VOLUME and BASIS-vectors are now :
 -----------------------------------------------------------------------------
  energy-cutoff  :      600.00
  volume of cell :     1634.34
      direct lattice vectors                 reciprocal lattice vectors
    11.284980000 -0.000000000 -0.000000000     0.088613360 -0.000000000 -0.000000000
     0.000000000 11.338940000  0.000000000     0.000000000  0.088191665 -0.000000000
     0.000000000  0.000000000 12.772320000    -0.000000000 -0.000000000  0.078294311
  length of vectors
    11.284980000 11.338940000 12.772320000     0.088613360  0.088191665  0.078294311

VASP's OUTCAR for O2 gas, relaxed in r2SCAN+D4
  FREE ENERGIE OF THE ION-ELECTRON SYSTEM (eV)
  ---------------------------------------------------
  free  energy   TOTEN  =       -12.04110728 eV
  energy  without entropy=      -12.04110728  energy(sigma->0) =      -12.04110728
  Edisp (eV):   -0.00178
  in kB      -0.03931    -0.03340    -0.06123    -0.00003    -0.00231     0.00130
  external pressure =       -0.04 kB  Pullay stress =        0.00 kB
 VOLUME and BASIS-vectors are now :
 -----------------------------------------------------------------------------
  energy-cutoff  :      600.00
  volume of cell :     1634.34
      direct lattice vectors                 reciprocal lattice vectors
    11.284980000 -0.000000000 -0.000000000     0.088613360 -0.000000000 -0.000000000
     0.000000000 11.338940000  0.000000000     0.000000000  0.088191665 -0.000000000
     0.000000000  0.000000000 12.772320000    -0.000000000 -0.000000000  0.078294311
  length of vectors
    11.284980000 11.338940000 12.772320000     0.088613360  0.088191665  0.078294311

VASP's OUTCAR for O2 gas, relaxed in r2SCAN+rVV10
  FREE ENERGIE OF THE ION-ELECTRON SYSTEM (eV)
  ---------------------------------------------------
  free  energy   TOTEN  =       -11.51832637 eV
  energy  without entropy=      -11.51832637  energy(sigma->0) =      -11.51832637
  in kB      -0.04023    -0.03436    -0.06085    -0.00006    -0.00222     0.00106
  external pressure =       -0.05 kB  Pullay stress =        0.00 kB
 VOLUME and BASIS-vectors are now :
 -----------------------------------------------------------------------------
  energy-cutoff  :      600.00
  volume of cell :     1634.34
      direct lattice vectors                 reciprocal lattice vectors
    11.284980000 -0.000000000 -0.000000000     0.088613360 -0.000000000 -0.000000000
     0.000000000 11.338940000  0.000000000     0.000000000  0.088191665 -0.000000000
     0.000000000  0.000000000 12.772320000     0.000000000 -0.000000000  0.078294311
  length of vectors
    11.284980000 11.338940000 12.772320000     0.088613360  0.088191665  0.078294311
